# A comparison of methods: Ba12Zr2Ti2Si3Ge3Pb2O36

The nominal charges in Ba12Zr2Ti2Si3Ge3Pb2O36 are Ba +2, Zr +4, Ti +4, Si +4, Ge +4, Pb +4 and O -2.

VASP's OUTCAR for polymorph F1, relaxed in r2SCAN+D3(BJ)
  FREE ENERGIE OF THE ION-ELECTRON SYSTEM (eV)
  ---------------------------------------------------
  free  energy   TOTEN  =      -988.29930272 eV
  energy  without entropy=     -988.29930272  energy(sigma->0) =     -988.29930272
 Edisp (eV)   -6.41068
  in kB      -3.84583    -3.90299    -3.89535    -0.01286    -0.02071     0.00105
  external pressure =       -3.88 kB  Pullay stress =        0.00 kB
 VOLUME and BASIS-vectors are now :
 -----------------------------------------------------------------------------
  energy-cutoff  :      600.00
  volume of cell :      865.81
      direct lattice vectors                 reciprocal lattice vectors
    10.025460628  0.001586696 -0.001224343     0.099751308 -0.033474636 -0.000246264
     3.233789737  9.636387665  0.000777941    -0.000023154  0.103785544 -0.055091902
     1.618847421  4.758077619  8.962881503     0.000013628 -0.000013581  0.111576010
  length of vectors
    10.025460828 10.164514936 10.275855898     0.105218512  0.117501308  0.111576012

VASP's OUTCAR for polymorph F1, relaxed in r2SCAN+D4
  FREE ENERGIE OF THE ION-ELECTRON SYSTEM (eV)
  ---------------------------------------------------
  free  energy   TOTEN  =      -986.56212155 eV
  energy  without entropy=     -986.56212155  energy(sigma->0) =     -986.56212155
  Edisp (eV):   -4.65721
  in kB      -1.92198    -1.85067    -1.83123     0.01670    -0.00172    -0.00772
  external pressure =       -1.87 kB  Pullay stress =        0.00 kB
 VOLUME and BASIS-vectors are now :
 -----------------------------------------------------------------------------
  energy-cutoff  :      600.00
  volume of cell :      868.46
      direct lattice vectors                 reciprocal lattice vectors
    10.027635963  0.001828201 -0.001856811     0.099730451 -0.033425886 -0.000242598
     3.234722998  9.651216116 -0.000270208    -0.000029078  0.103622091 -0.055010897
     1.618748407  4.764613104  8.974078382     0.000020634 -0.000003796  0.111430349
  length of vectors
    10.027636301 10.178870540 10.288632915     0.105183229  0.117318956  0.111430351

VASP's OUTCAR for polymorph F1, relaxed in r2SCAN+rVV10
  FREE ENERGIE OF THE ION-ELECTRON SYSTEM (eV)
  ---------------------------------------------------
  free  energy   TOTEN  =      -968.31933337 eV
  energy  without entropy=     -968.31933337  energy(sigma->0) =     -968.31933337
  in kB      -3.83228    -3.88422    -3.85640    -0.05141     0.00544     0.01373
  external pressure =       -3.86 kB  Pullay stress =        0.00 kB
 VOLUME and BASIS-vectors are now :
 -----------------------------------------------------------------------------
  energy-cutoff  :      600.00
  volume of cell :      863.59
      direct lattice vectors                 reciprocal lattice vectors
    10.023143782 -0.014235094  0.002148951     0.099721373 -0.033637187 -0.000228035
     3.245189797  9.620765832 -0.003160138     0.000159351  0.103869950 -0.055189638
     1.623648787  4.752823777  8.949765093    -0.000023888  0.000044753  0.111715344
  length of vectors
    10.023154120 10.153344375 10.262741567     0.105241934  0.117621801  0.111715355

VASP's OUTCAR for polymorph F3, relaxed in r2SCAN+D3(BJ)
  FREE ENERGIE OF THE ION-ELECTRON SYSTEM (eV)
  ---------------------------------------------------
  free  energy   TOTEN  =      -987.17139433 eV
  energy  without entropy=     -987.17139433  energy(sigma->0) =     -987.17139433
 Edisp (eV)   -6.26864
  in kB      -2.53595    -2.54555    -2.53304     0.00975     0.01314    -0.03859
  external pressure =       -2.54 kB  Pullay stress =        0.00 kB
 VOLUME and BASIS-vectors are now :
 -----------------------------------------------------------------------------
  energy-cutoff  :      600.00
  volume of cell :      884.82
      direct lattice vectors                 reciprocal lattice vectors
    10.176860157  0.001592561 -0.003850509     0.098246247 -0.020246206 -0.050364816
     2.089081944 10.144766089 -0.002949705    -0.000028603  0.098568761 -0.034828498
     5.016528752  3.028927033  8.568101252     0.000044142  0.000024835  0.116677349
  length of vectors
    10.176861010 10.357632503 10.380381436     0.112244592  0.104541024  0.116677360

VASP's OUTCAR for polymorph F3, relaxed in r2SCAN+D4
  FREE ENERGIE OF THE ION-ELECTRON SYSTEM (eV)
  ---------------------------------------------------
  free  energy   TOTEN  =      -985.49128550 eV
  energy  without entropy=     -985.49128550  energy(sigma->0) =     -985.49128550
  Edisp (eV):   -4.55566
  in kB      -2.02684    -2.14290    -2.27816    -0.07274     0.01982     0.01022
  external pressure =       -2.15 kB  Pullay stress =        0.00 kB
 VOLUME and BASIS-vectors are now :
 -----------------------------------------------------------------------------
  energy-cutoff  :      600.00
  volume of cell :      889.83
      direct lattice vectors                 reciprocal lattice vectors
    10.191621771 -0.002016756  0.003862142     0.098134747 -0.020257348 -0.049993463
     2.099210358 10.160915126  0.003446171     0.000032627  0.098421361 -0.034702437
     5.003861677  3.028870643  8.595040010    -0.000044109 -0.000030359  0.116382550
  length of vectors
    10.191622702 10.375494794 10.396509118     0.111982745  0.104360072  0.116382562

VASP's OUTCAR for polymorph F3, relaxed in r2SCAN+rVV10
  FREE ENERGIE OF THE ION-ELECTRON SYSTEM (eV)
  ---------------------------------------------------
  free  energy   TOTEN  =      -967.15402786 eV
  energy  without entropy=     -967.15402786  energy(sigma->0) =     -967.15402786
  in kB      -2.77447    -2.87645    -2.80756    -0.04634    -0.04782    -0.00593
  external pressure =       -2.82 kB  Pullay stress =        0.00 kB
 VOLUME and BASIS-vectors are now :
 -----------------------------------------------------------------------------
  energy-cutoff  :      600.00
  volume of cell :      882.71
      direct lattice vectors                 reciprocal lattice vectors
    10.168813554 -0.001887822  0.006279000     0.098367234 -0.020279000 -0.050382004
     2.087730229 10.139433827 -0.005028226     0.000039886  0.098599291 -0.034950762
     5.010605688  3.032988061  8.562054309    -0.000072114  0.000072776  0.116810823
  length of vectors
    10.168815668 10.352137998 10.373714857     0.112364127  0.104610600  0.116810868

VASP's OUTCAR for polymorph S1515, relaxed in r2SCAN+D3(BJ)
  FREE ENERGIE OF THE ION-ELECTRON SYSTEM (eV)
  ---------------------------------------------------
  free  energy   TOTEN  =      -986.45468798 eV
  energy  without entropy=     -986.45468798  energy(sigma->0) =     -986.45468798
 Edisp (eV)   -6.32215
  in kB      -3.21182    -3.14871    -3.26897     0.04581     0.03585     0.01293
  external pressure =       -3.21 kB  Pullay stress =        0.00 kB
 VOLUME and BASIS-vectors are now :
 -----------------------------------------------------------------------------
  energy-cutoff  :      600.00
  volume of cell :      878.30
      direct lattice vectors                 reciprocal lattice vectors
     7.320420907  0.019227333  0.016738267     0.136716438 -0.010899511 -0.036580859
     0.832205829 10.456254795 -0.005244599    -0.000192929  0.095639110 -0.025484447
     3.316731545  3.066304543 11.482248120    -0.000199387  0.000059573  0.087132645
  length of vectors
     7.320465294 10.489321160 12.338758187     0.141944859  0.098976429  0.087132893

VASP's OUTCAR for polymorph S1515, relaxed in r2SCAN+D4
  FREE ENERGIE OF THE ION-ELECTRON SYSTEM (eV)
  ---------------------------------------------------
  free  energy   TOTEN  =      -984.75556754 eV
  energy  without entropy=     -984.75556754  energy(sigma->0) =     -984.75556754
  Edisp (eV):   -4.59748
  in kB      -3.42126    -3.32098    -3.58697     0.18631     0.10806     0.04658
  external pressure =       -3.44 kB  Pullay stress =        0.00 kB
 VOLUME and BASIS-vectors are now :
 -----------------------------------------------------------------------------
  energy-cutoff  :      600.00
  volume of cell :      882.80
      direct lattice vectors                 reciprocal lattice vectors
     7.334572236  0.023270367  0.018479018     0.136467531 -0.010966736 -0.036569316
     0.839524349 10.476439224 -0.008874420    -0.000238799  0.095449885 -0.025416243
     3.327505352  3.069687914 11.496851003    -0.000219530  0.000091305  0.087019499
  length of vectors
     7.334632429 10.510026579 12.356085899     0.141707344  0.098776126  0.087019823

VASP's OUTCAR for polymorph S1515, relaxed in r2SCAN+rVV10
  FREE ENERGIE OF THE ION-ELECTRON SYSTEM (eV)
  ---------------------------------------------------
  free  energy   TOTEN  =      -966.44649677 eV
  energy  without entropy=     -966.44649677  energy(sigma->0) =     -966.44649677
  in kB      -2.24890    -2.05046    -2.25161     0.06171     0.06099    -0.10615
  external pressure =       -2.18 kB  Pullay stress =        0.00 kB
 VOLUME and BASIS-vectors are now :
 -----------------------------------------------------------------------------
  energy-cutoff  :      600.00
  volume of cell :      870.20
      direct lattice vectors                 reciprocal lattice vectors
     7.293874395 -0.020756109 -0.011737341     0.137011448 -0.010958638 -0.036485867
     0.831469483 10.394051849  0.000443663     0.000232637  0.096191352 -0.025536664
     3.297593925  3.037278637 11.470843847     0.000140186 -0.000014934  0.087141199
  length of vectors
     7.293913372 10.427255417 12.315820954     0.142209167  0.099523623  0.087141313

VASP's OUTCAR for BaTiO3, relaxed in r2SCAN+D3(BJ)
  FREE ENERGIE OF THE ION-ELECTRON SYSTEM (eV)
  ---------------------------------------------------
  free  energy   TOTEN  =       -78.72630996 eV
  energy  without entropy=      -78.72630996  energy(sigma->0) =      -78.72630996
 Edisp (eV)   -0.63204
  in kB      -6.37415    -6.37415    -6.14774    -0.00000     0.00000    -0.00000
  external pressure =       -6.30 kB  Pullay stress =        0.00 kB
 VOLUME and BASIS-vectors are now :
 -----------------------------------------------------------------------------
  energy-cutoff  :      600.00
  volume of cell :       64.38
      direct lattice vectors                 reciprocal lattice vectors
     2.829458241  1.633588477  2.321394230     0.176712274  0.102024879  0.143591868
    -2.829458241  1.633588477  2.321394230    -0.176712274  0.102024879  0.143591868
    -0.000000000 -3.267176954  2.321394230    -0.000000000 -0.204049758  0.143591868
  length of vectors
     4.007906738  4.007906738  4.007906738     0.249509375  0.249509375  0.249509375

VASP's OUTCAR for BaTiO3, relaxed in r2SCAN+D4
  FREE ENERGIE OF THE ION-ELECTRON SYSTEM (eV)
  ---------------------------------------------------
  free  energy   TOTEN  =       -78.49309743 eV
  energy  without entropy=      -78.49309743  energy(sigma->0) =      -78.49309743
  Edisp (eV):   -0.39667
  in kB      -6.25088    -6.25088    -5.82289    -0.00000    -0.00000    -0.00000
  external pressure =       -6.11 kB  Pullay stress =        0.00 kB
 VOLUME and BASIS-vectors are now :
 -----------------------------------------------------------------------------
  energy-cutoff  :      600.00
  volume of cell :       64.68
      direct lattice vectors                 reciprocal lattice vectors
     2.833548476  1.635949975  2.325676391     0.176457189  0.101877606  0.143327479
    -2.833548476  1.635949975  2.325676391    -0.176457189  0.101877606  0.143327479
    -0.000000000 -3.271899950  2.325676391    -0.000000000 -0.203755212  0.143327479
  length of vectors
     4.014237158  4.014237158  4.014237158     0.249116343  0.249116343  0.249116343

VASP's OUTCAR for BaTiO3, relaxed in r2SCAN+rVV10
  FREE ENERGIE OF THE ION-ELECTRON SYSTEM (eV)
  ---------------------------------------------------
  free  energy   TOTEN  =       -77.02717135 eV
  energy  without entropy=      -77.02717135  energy(sigma->0) =      -77.02717135
  in kB      -6.27761    -6.27761    -6.29974     0.00000    -0.00000     0.00000
  external pressure =       -6.28 kB  Pullay stress =        0.00 kB
 VOLUME and BASIS-vectors are now :
 -----------------------------------------------------------------------------
  energy-cutoff  :      600.00
  volume of cell :       64.37
      direct lattice vectors                 reciprocal lattice vectors
     2.829557898  1.633646014  2.321060444     0.176706050  0.102021286  0.143612517
    -2.829557898  1.633646014  2.321060444    -0.176706050  0.102021286  0.143612517
     0.000000000 -3.267292028  2.321060444     0.000000000 -0.204042571  0.143612517
  length of vectors
     4.007807228  4.007807228  4.007807228     0.249515382  0.249515382  0.249515382

VASP's OUTCAR for BaGeO3, relaxed in r2SCAN+D3(BJ)
  FREE ENERGIE OF THE ION-ELECTRON SYSTEM (eV)
  ---------------------------------------------------
  free  energy   TOTEN  =      -435.20730891 eV
  energy  without entropy=     -435.20730891  energy(sigma->0) =     -435.20730891
 Edisp (eV)   -2.32521
  in kB      -1.71424    -1.74388    -1.54567     0.00000    -0.00000     0.00578
  external pressure =       -1.67 kB  Pullay stress =        0.00 kB
 VOLUME and BASIS-vectors are now :
 -----------------------------------------------------------------------------
  energy-cutoff  :      600.00
  volume of cell :      544.19
      direct lattice vectors                 reciprocal lattice vectors
     6.580356596 -3.808263958  0.000287594     0.075982409 -0.131293420  0.030088011
     6.580356596  3.808263958  0.000287594     0.075982409  0.131293420  0.030088011
    -4.299466611  0.000000000 10.857607987    -0.000004025 -0.000000000  0.092099724
  length of vectors
     7.602892041  7.602892041 11.677887837     0.154649853  0.154649853  0.092099724

VASP's OUTCAR for BaGeO3, relaxed in r2SCAN+D4
  FREE ENERGIE OF THE ION-ELECTRON SYSTEM (eV)
  ---------------------------------------------------
  free  energy   TOTEN  =      -434.79276067 eV
  energy  without entropy=     -434.79276067  energy(sigma->0) =     -434.79276067
  Edisp (eV):   -1.90516
  in kB      -1.54840    -1.56465    -1.39199     0.00000    -0.00000     0.01259
  external pressure =       -1.50 kB  Pullay stress =        0.00 kB
 VOLUME and BASIS-vectors are now :
 -----------------------------------------------------------------------------
  energy-cutoff  :      600.00
  volume of cell :      545.54
      direct lattice vectors                 reciprocal lattice vectors
     6.587842622 -3.813110016  0.000524509     0.075894986 -0.131126560  0.030082824
     6.587842622  3.813110016  0.000524509     0.075894986  0.131126560  0.030082824
    -4.303967001  0.000000000 10.858339445    -0.000007332 -0.000000000  0.092092207
  length of vectors
     7.611798649  7.611798649 11.680225488     0.154464235  0.154464235  0.092092207

VASP's OUTCAR for BaGeO3, relaxed in r2SCAN+rVV10
  FREE ENERGIE OF THE ION-ELECTRON SYSTEM (eV)
  ---------------------------------------------------
  free  energy   TOTEN  =      -424.35304256 eV
  energy  without entropy=     -424.35304256  energy(sigma->0) =     -424.35304256
  in kB      -1.92334    -1.97501    -2.05459     0.00000     0.00000    -0.02551
  external pressure =       -1.98 kB  Pullay stress =        0.00 kB
 VOLUME and BASIS-vectors are now :
 -----------------------------------------------------------------------------
  energy-cutoff  :      600.00
  volume of cell :      542.36
      direct lattice vectors                 reciprocal lattice vectors
     6.570088431 -3.803010440 -0.000452234     0.076104548 -0.131474790  0.030098885
     6.570088431  3.803010440 -0.000452234     0.076104548  0.131474790  0.030098885
    -4.292485098 -0.000000000 10.853479901     0.000006342 -0.000000000  0.092138856
  length of vectors
     7.591373434  7.591373434 11.671480381     0.154865960  0.154865960  0.092138856

VASP's OUTCAR for BaSiO3, relaxed in r2SCAN+D3(BJ)
  FREE ENERGIE OF THE ION-ELECTRON SYSTEM (eV)
  ---------------------------------------------------
  free  energy   TOTEN  =      -427.28423660 eV
  energy  without entropy=     -427.28423660  energy(sigma->0) =     -427.28423660
 Edisp (eV)   -2.43999
  in kB      -1.49876    -1.49615    -1.45756     0.00000     0.00000     0.02597
  external pressure =       -1.48 kB  Pullay stress =        0.00 kB
 VOLUME and BASIS-vectors are now :
 -----------------------------------------------------------------------------
  energy-cutoff  :      600.00
  volume of cell :      507.71
      direct lattice vectors                 reciprocal lattice vectors
     6.454689926 -3.737937454 -0.000465154     0.077465278 -0.133763608  0.030850691
     6.454689926  3.737937454 -0.000465154     0.077465278  0.133763608  0.030850691
    -4.190313788 -0.000000000 10.521768463     0.000006849  0.000000000  0.095043785
  length of vectors
     7.458900635  7.458900635 11.325473113     0.157624038  0.157624038  0.095043785

VASP's OUTCAR for BaSiO3, relaxed in r2SCAN+D4
  FREE ENERGIE OF THE ION-ELECTRON SYSTEM (eV)
  ---------------------------------------------------
  free  energy   TOTEN  =      -426.79583662 eV
  energy  without entropy=     -426.79583662  energy(sigma->0) =     -426.79583662
  Edisp (eV):   -1.94576
  in kB      -1.48098    -1.47450    -1.42766     0.00000     0.00000     0.03394
  external pressure =       -1.46 kB  Pullay stress =        0.00 kB
 VOLUME and BASIS-vectors are now :
 -----------------------------------------------------------------------------
  energy-cutoff  :      600.00
  volume of cell :      509.03
      direct lattice vectors                 reciprocal lattice vectors
     6.463205101 -3.742603069 -0.000568621     0.077363713 -0.133596855  0.030851063
     6.463205101  3.742603069 -0.000568621     0.077363713  0.133596855  0.030851063
    -4.196009397 -0.000000000 10.522129192     0.000008362  0.000000000  0.095041133
  length of vectors
     7.468607516  7.468607516 11.327916737     0.157432690  0.157432690  0.095041134

VASP's OUTCAR for BaSiO3, relaxed in r2SCAN+rVV10
  FREE ENERGIE OF THE ION-ELECTRON SYSTEM (eV)
  ---------------------------------------------------
  free  energy   TOTEN  =      -418.39723831 eV
  energy  without entropy=     -418.39723831  energy(sigma->0) =     -418.39723831
  in kB      -1.55107    -1.49250    -1.11936     0.00000     0.00000    -0.03328
  external pressure =       -1.39 kB  Pullay stress =        0.00 kB
 VOLUME and BASIS-vectors are now :
 -----------------------------------------------------------------------------
  energy-cutoff  :      600.00
  volume of cell :      506.83
      direct lattice vectors                 reciprocal lattice vectors
     6.450887801 -3.736006915  0.002177858     0.077498282 -0.133832729  0.030890451
     6.450887801  3.736006915  0.002177858     0.077498282  0.133832729  0.030890451
    -4.190637703 -0.000000000 10.513515284    -0.000032107  0.000000000  0.095102867
  length of vectors
     7.454643240  7.454643240 11.317925957     0.157706699  0.157706699  0.095102873

VASP's OUTCAR for Ba2ZrPbO6, relaxed in r2SCAN+D3(BJ)
  FREE ENERGIE OF THE ION-ELECTRON SYSTEM (eV)
  ---------------------------------------------------
  free  energy   TOTEN  =      -201.06656195 eV
  energy  without entropy=     -201.06656195  energy(sigma->0) =     -201.06656195
 Edisp (eV)   -1.15217
  in kB      -2.56066    -2.57676    -2.54943     0.03522    -0.01064     0.00030
  external pressure =       -2.56 kB  Pullay stress =        0.00 kB
 VOLUME and BASIS-vectors are now :
 -----------------------------------------------------------------------------
  energy-cutoff  :      600.00
  volume of cell :      151.15
      direct lattice vectors                 reciprocal lattice vectors
     5.970269556 -0.000094263  0.000491799     0.167500717 -0.095774889 -0.068040257
     2.965340632  5.185207295  0.001234978     0.000008684  0.192867657 -0.068449369
     2.974332369  1.732851463  4.882979002    -0.000016872 -0.000039133  0.204817181
  length of vectors
     5.970269577  5.973242108  5.974354456     0.204594224  0.204653975  0.204817186

VASP's OUTCAR for Ba2ZrPbO6, relaxed in r2SCAN+D4
  FREE ENERGIE OF THE ION-ELECTRON SYSTEM (eV)
  ---------------------------------------------------
  free  energy   TOTEN  =      -200.70982308 eV
  energy  without entropy=     -200.70982308  energy(sigma->0) =     -200.70982308
  Edisp (eV):   -0.79248
  in kB      -2.50271    -2.53917    -2.50098     0.05644    -0.00907     0.00417
  external pressure =       -2.51 kB  Pullay stress =        0.00 kB
 VOLUME and BASIS-vectors are now :
 -----------------------------------------------------------------------------
  energy-cutoff  :      600.00
  volume of cell :      151.60
      direct lattice vectors                 reciprocal lattice vectors
     5.976134246 -0.000165554  0.000583841     0.167336242 -0.095675536 -0.067972992
     2.968191707  5.190375627  0.001384006     0.000012018  0.192675645 -0.068384817
     2.977308335  1.734651396  4.887939691    -0.000019991 -0.000043128  0.204612658
  length of vectors
     5.976134276  5.979144009  5.980412595     0.204390689  0.204451431  0.204612663

VASP's OUTCAR for Ba2ZrPbO6, relaxed in r2SCAN+rVV10
  FREE ENERGIE OF THE ION-ELECTRON SYSTEM (eV)
  ---------------------------------------------------
  free  energy   TOTEN  =      -197.55837748 eV
  energy  without entropy=     -197.55837748  energy(sigma->0) =     -197.55837748
  in kB      -2.72101    -2.70728    -2.74301     0.04152     0.02865     0.01173
  external pressure =       -2.72 kB  Pullay stress =        0.00 kB
 VOLUME and BASIS-vectors are now :
 -----------------------------------------------------------------------------
  energy-cutoff  :      600.00
  volume of cell :      151.12
      direct lattice vectors                 reciprocal lattice vectors
     5.970072825 -0.002298698  0.000721465     0.167473462 -0.095852328 -0.068052159
     2.967321159  5.183016138  0.002106990     0.000082540  0.192918380 -0.068342691
     2.973936458  1.728807043  4.883684237    -0.000024776 -0.000069071  0.204802982
  length of vectors
     5.970073311  5.972324136  5.973562051     0.204612134  0.204666146  0.204802995

VASP's OUTCAR for Ba2SiO4, relaxed in r2SCAN+D3(BJ)
  FREE ENERGIE OF THE ION-ELECTRON SYSTEM (eV)
  ---------------------------------------------------
  free  energy   TOTEN  =      -447.80770067 eV
  energy  without entropy=     -447.80770067  energy(sigma->0) =     -447.80770067
 Edisp (eV)   -2.87064
  in kB      -1.53010    -2.85925    -1.04633     0.00000     0.00000     0.00000
  external pressure =       -1.81 kB  Pullay stress =        0.00 kB
 VOLUME and BASIS-vectors are now :
 -----------------------------------------------------------------------------
  energy-cutoff  :      600.00
  volume of cell :      442.18
      direct lattice vectors                 reciprocal lattice vectors
     0.000000000 -5.781669790  0.000000000    -0.000000000 -0.172960414 -0.000000000
    -7.498188326  0.000000000  0.000000000    -0.133365549 -0.000000000 -0.000000000
     0.000000000  0.000000000-10.199746929    -0.000000000 -0.000000000 -0.098041648
  length of vectors
     5.781669790  7.498188326 10.199746929     0.172960414  0.133365549  0.098041648

VASP's OUTCAR for Ba2SiO4, relaxed in r2SCAN+D4
  FREE ENERGIE OF THE ION-ELECTRON SYSTEM (eV)
  ---------------------------------------------------
  free  energy   TOTEN  =      -447.02121156 eV
  energy  without entropy=     -447.02121156  energy(sigma->0) =     -447.02121156
  Edisp (eV):   -2.07470
  in kB      -1.45802    -2.65668    -0.89786     0.00000     0.00000     0.00000
  external pressure =       -1.67 kB  Pullay stress =        0.00 kB
 VOLUME and BASIS-vectors are now :
 -----------------------------------------------------------------------------
  energy-cutoff  :      600.00
  volume of cell :      443.89
      direct lattice vectors                 reciprocal lattice vectors
     0.000000000 -5.790024906  0.000000000     0.000000000 -0.172710829  0.000000000
    -7.504003635  0.000000000  0.000000000    -0.133262196  0.000000000  0.000000000
     0.000000000  0.000000000-10.216522057     0.000000000  0.000000000 -0.097880668
  length of vectors
     5.790024906  7.504003635 10.216522057     0.172710829  0.133262196  0.097880668

VASP's OUTCAR for Ba2SiO4, relaxed in r2SCAN+rVV10
  FREE ENERGIE OF THE ION-ELECTRON SYSTEM (eV)
  ---------------------------------------------------
  free  energy   TOTEN  =      -439.03892234 eV
  energy  without entropy=     -439.03892234  energy(sigma->0) =     -439.03892234
  in kB      -1.12312    -3.13552    -0.81478     0.00000     0.00000     0.00000
  external pressure =       -1.69 kB  Pullay stress =        0.00 kB
 VOLUME and BASIS-vectors are now :
 -----------------------------------------------------------------------------
  energy-cutoff  :      600.00
  volume of cell :      440.98
      direct lattice vectors                 reciprocal lattice vectors
     0.000000000 -5.773847619  0.000000000    -0.000000000 -0.173194734 -0.000000000
    -7.499031733  0.000000000  0.000000000    -0.133350549 -0.000000000 -0.000000000
     0.000000000  0.000000000-10.184791615    -0.000000000 -0.000000000 -0.098185612
  length of vectors
     5.773847619  7.499031733 10.184791615     0.173194734  0.133350549  0.098185612

VASP's OUTCAR for Ba2TiSi2O8, relaxed in r2SCAN+D3(BJ)
  FREE ENERGIE OF THE ION-ELECTRON SYSTEM (eV)
  ---------------------------------------------------
  free  energy   TOTEN  =      -360.87172473 eV
  energy  without entropy=     -360.87172473  energy(sigma->0) =     -360.87172473
 Edisp (eV)   -2.39475
  in kB      -2.82645    -2.82645    -2.73374     0.00000     0.00000     0.00000
  external pressure =       -2.80 kB  Pullay stress =        0.00 kB
 VOLUME and BASIS-vectors are now :
 -----------------------------------------------------------------------------
  energy-cutoff  :      600.00
  volume of cell :      376.69
      direct lattice vectors                 reciprocal lattice vectors
     0.000000000  0.000000000  5.173863534     0.000000000  0.000000000  0.193279160
     8.532647074  0.000000000  0.000000000     0.117196925  0.000000000  0.000000000
     0.000000000  8.532647074  0.000000000     0.000000000  0.117196925  0.000000000
  length of vectors
     5.173863534  8.532647074  8.532647074     0.193279160  0.117196925  0.117196925

VASP's OUTCAR for Ba2TiSi2O8, relaxed in r2SCAN+D4
  FREE ENERGIE OF THE ION-ELECTRON SYSTEM (eV)
  ---------------------------------------------------
  free  energy   TOTEN  =      -360.32625703 eV
  energy  without entropy=     -360.32625703  energy(sigma->0) =     -360.32625703
  Edisp (eV):   -1.84244
  in kB      -2.69968    -2.69968    -2.44746     0.00000     0.00000     0.00000
  external pressure =       -2.62 kB  Pullay stress =        0.00 kB
 VOLUME and BASIS-vectors are now :
 -----------------------------------------------------------------------------
  energy-cutoff  :      600.00
  volume of cell :      377.88
      direct lattice vectors                 reciprocal lattice vectors
     0.000000000  0.000000000  5.183774034     0.000000000  0.000000000  0.192909643
     8.537942345  0.000000000  0.000000000     0.117124239  0.000000000  0.000000000
     0.000000000  8.537942345  0.000000000     0.000000000  0.117124239  0.000000000
  length of vectors
     5.183774034  8.537942345  8.537942345     0.192909643  0.117124239  0.117124239

VASP's OUTCAR for Ba2TiSi2O8, relaxed in r2SCAN+rVV10
  FREE ENERGIE OF THE ION-ELECTRON SYSTEM (eV)
  ---------------------------------------------------
  free  energy   TOTEN  =      -353.08740202 eV
  energy  without entropy=     -353.08740202  energy(sigma->0) =     -353.08740202
  in kB      -2.43415    -2.43415    -3.40748     0.00000     0.00000     0.00000
  external pressure =       -2.76 kB  Pullay stress =        0.00 kB
 VOLUME and BASIS-vectors are now :
 -----------------------------------------------------------------------------
  energy-cutoff  :      600.00
  volume of cell :      376.17
      direct lattice vectors                 reciprocal lattice vectors
     0.000000000  0.000000000  5.168807235     0.000000000  0.000000000  0.193468233
     8.530893776  0.000000000  0.000000000     0.117221012  0.000000000  0.000000000
     0.000000000  8.530893776  0.000000000     0.000000000  0.117221012  0.000000000
  length of vectors
     5.168807235  8.530893776  8.530893776     0.193468233  0.117221012  0.117221012

VASP's OUTCAR for Pb3O4, relaxed in r2SCAN+D3(BJ)
  FREE ENERGIE OF THE ION-ELECTRON SYSTEM (eV)
  ---------------------------------------------------
  free  energy   TOTEN  =      -804.13658827 eV
  energy  without entropy=     -804.13658827  energy(sigma->0) =     -804.13658827
 Edisp (eV)   -2.83383
  in kB      -1.62290    -1.38052    -1.51261    -0.00000     0.00000     0.00000
  external pressure =       -1.51 kB  Pullay stress =        0.00 kB
 VOLUME and BASIS-vectors are now :
 -----------------------------------------------------------------------------
  energy-cutoff  :      600.00
  volume of cell :      516.05
      direct lattice vectors                 reciprocal lattice vectors
     0.000000000  0.000000000  6.621148200     0.000000000  0.000000000  0.151031206
     8.536534708  0.000000000  0.000000000     0.117143552  0.000000000  0.000000000
     0.000000000  9.130042955  0.000000000     0.000000000  0.109528510  0.000000000
  length of vectors
     6.621148200  8.536534708  9.130042955     0.151031206  0.117143552  0.109528510

VASP's OUTCAR for Pb3O4, relaxed in r2SCAN+D4
  FREE ENERGIE OF THE ION-ELECTRON SYSTEM (eV)
  ---------------------------------------------------
  free  energy   TOTEN  =      -803.91030478 eV
  energy  without entropy=     -803.91030478  energy(sigma->0) =     -803.91030478
  Edisp (eV):   -2.58770
  in kB      -1.09216    -2.43608    -2.20235     0.00000     0.00000     0.00000
  external pressure =       -1.91 kB  Pullay stress =        0.00 kB
 VOLUME and BASIS-vectors are now :
 -----------------------------------------------------------------------------
  energy-cutoff  :      600.00
  volume of cell :      528.92
      direct lattice vectors                 reciprocal lattice vectors
     0.000000000  0.000000000  6.616290637     0.000000000  0.000000000  0.151142091
     8.782278428  0.000000000  0.000000000     0.113865668  0.000000000  0.000000000
     0.000000000  9.102598693  0.000000000     0.000000000  0.109858737  0.000000000
  length of vectors
     6.616290637  8.782278428  9.102598693     0.151142091  0.113865668  0.109858737

VASP's OUTCAR for Pb3O4, relaxed in r2SCAN+rVV10
  FREE ENERGIE OF THE ION-ELECTRON SYSTEM (eV)
  ---------------------------------------------------
  free  energy   TOTEN  =      -792.31265172 eV
  energy  without entropy=     -792.31265172  energy(sigma->0) =     -792.31265172
  in kB      -1.97239    -1.16773    -1.47081     0.00000     0.00000     0.00000
  external pressure =       -1.54 kB  Pullay stress =        0.00 kB
 VOLUME and BASIS-vectors are now :
 -----------------------------------------------------------------------------
  energy-cutoff  :      600.00
  volume of cell :      513.53
      direct lattice vectors                 reciprocal lattice vectors
     0.000000000  0.000000000  6.613321728     0.000000000  0.000000000  0.151209943
     8.529243594  0.000000000  0.000000000     0.117243691  0.000000000  0.000000000
     0.000000000  9.103999774  0.000000000     0.000000000  0.109841830  0.000000000
  length of vectors
     6.613321728  8.529243594  9.103999774     0.151209943  0.117243691  0.109841830

VASP's OUTCAR for BaZrO3, relaxed in r2SCAN+D3(BJ)
  FREE ENERGIE OF THE ION-ELECTRON SYSTEM (eV)
  ---------------------------------------------------
  free  energy   TOTEN  =       -88.99861142 eV
  energy  without entropy=      -88.99861142  energy(sigma->0) =      -88.99861142
 Edisp (eV)   -0.58742
  in kB      -4.52817    -4.52817    -4.52817    -0.00000    -0.00000    -0.00000
  external pressure =       -4.53 kB  Pullay stress =        0.00 kB
 VOLUME and BASIS-vectors are now :
 -----------------------------------------------------------------------------
  energy-cutoff  :      600.00
  volume of cell :       73.82
      direct lattice vectors                 reciprocal lattice vectors
     4.194879000  0.000000000  0.000000000     0.238385899  0.000000000  0.000000000
     0.000000000  4.194879000  0.000000000     0.000000000  0.238385899  0.000000000
     0.000000000  0.000000000  4.194879000     0.000000000  0.000000000  0.238385899
  length of vectors
     4.194879000  4.194879000  4.194879000     0.238385899  0.238385899  0.238385899

VASP's OUTCAR for BaZrO3, relaxed in r2SCAN+D4
  FREE ENERGIE OF THE ION-ELECTRON SYSTEM (eV)
  ---------------------------------------------------
  free  energy   TOTEN  =       -88.77689023 eV
  energy  without entropy=      -88.77689023  energy(sigma->0) =      -88.77689023
  Edisp (eV):   -0.36439
  in kB      -4.07296    -4.07296    -4.07296    -0.00000    -0.00000     0.00000
  external pressure =       -4.07 kB  Pullay stress =        0.00 kB
 VOLUME and BASIS-vectors are now :
 -----------------------------------------------------------------------------
  energy-cutoff  :      600.00
  volume of cell :       74.01
      direct lattice vectors                 reciprocal lattice vectors
     4.198553733 -0.000000000  0.000000000     0.238177254  0.000000000  0.000000000
     0.000000000  4.198553733  0.000000000     0.000000000  0.238177254 -0.000000000
     0.000000000  0.000000000  4.198553733    -0.000000000  0.000000000  0.238177254
  length of vectors
     4.198553733  4.198553733  4.198553733     0.238177254  0.238177254  0.238177254

VASP's OUTCAR for BaZrO3, relaxed in r2SCAN+rVV10
  FREE ENERGIE OF THE ION-ELECTRON SYSTEM (eV)
  ---------------------------------------------------
  free  energy   TOTEN  =       -87.34302672 eV
  energy  without entropy=      -87.34302672  energy(sigma->0) =      -87.34302672
  in kB      -3.97522    -3.97522    -3.97522    -0.00000    -0.00000    -0.00000
  external pressure =       -3.98 kB  Pullay stress =        0.00 kB
 VOLUME and BASIS-vectors are now :
 -----------------------------------------------------------------------------
  energy-cutoff  :      600.00
  volume of cell :       73.82
      direct lattice vectors                 reciprocal lattice vectors
     4.194878946 -0.000000000  0.000000000     0.238385902  0.000000000  0.000000000
     0.000000000  4.194878946  0.000000000     0.000000000  0.238385902 -0.000000000
     0.000000000  0.000000000  4.194878946    -0.000000000  0.000000000  0.238385902
  length of vectors
     4.194878946  4.194878946  4.194878946     0.238385902  0.238385902  0.238385902

VASP's OUTCAR for O2 gas, relaxed in r2SCAN+D3(BJ)
  FREE ENERGIE OF THE ION-ELECTRON SYSTEM (eV)
  ---------------------------------------------------
  free  energy   TOTEN  =       -12.04109065 eV
  energy  without entropy=      -12.04109065  energy(sigma->0) =      -12.04109065
 Edisp (eV)   -0.00177
  in kB      -0.04021    -0.03440    -0.06163    -0.00006    -0.00224     0.00125
  external pressure =       -0.05 kB  Pullay stress =        0.00 kB
 VOLUME and BASIS-vectors are now :
 -----------------------------------------------------------------------------
  energy-cutoff  :      600.00
  volume of cell :     1634.34
      direct lattice vectors                 reciprocal lattice vectors
    11.284980000 -0.000000000 -0.000000000     0.088613360 -0.000000000 -0.000000000
     0.000000000 11.338940000  0.000000000     0.000000000  0.088191665 -0.000000000
     0.000000000  0.000000000 12.772320000    -0.000000000 -0.000000000  0.078294311
  length of vectors
    11.284980000 11.338940000 12.772320000     0.088613360  0.088191665  0.078294311

VASP's OUTCAR for O2 gas, relaxed in r2SCAN+D4
  FREE ENERGIE OF THE ION-ELECTRON SYSTEM (eV)
  ---------------------------------------------------
  free  energy   TOTEN  =       -12.04110096 eV
  energy  without entropy=      -12.04110096  energy(sigma->0) =      -12.04110096
  Edisp (eV):   -0.00178
  in kB      -0.04021    -0.03439    -0.06167    -0.00006    -0.00224     0.00124
  external pressure =       -0.05 kB  Pullay stress =        0.00 kB
 VOLUME and BASIS-vectors are now :
 -----------------------------------------------------------------------------
  energy-cutoff  :      600.00
  volume of cell :     1634.34
      direct lattice vectors                 reciprocal lattice vectors
    11.284980000 -0.000000000 -0.000000000     0.088613360 -0.000000000 -0.000000000
     0.000000000 11.338940000  0.000000000     0.000000000  0.088191665 -0.000000000
     0.000000000  0.000000000 12.772320000    -0.000000000 -0.000000000  0.078294311
  length of vectors
    11.284980000 11.338940000 12.772320000     0.088613360  0.088191665  0.078294311

VASP's OUTCAR for O2 gas, relaxed in r2SCAN+rVV10
  FREE ENERGIE OF THE ION-ELECTRON SYSTEM (eV)
  ---------------------------------------------------
  free  energy   TOTEN  =       -11.51831383 eV
  energy  without entropy=      -11.51831383  energy(sigma->0) =      -11.51831383
  in kB      -0.04052    -0.03480    -0.06120    -0.00007    -0.00222     0.00103
  external pressure =       -0.05 kB  Pullay stress =        0.00 kB
 VOLUME and BASIS-vectors are now :
 -----------------------------------------------------------------------------
  energy-cutoff  :      600.00
  volume of cell :     1634.34
      direct lattice vectors                 reciprocal lattice vectors
    11.284980000 -0.000000000 -0.000000000     0.088613360 -0.000000000 -0.000000000
     0.000000000 11.338940000  0.000000000     0.000000000  0.088191665 -0.000000000
     0.000000000  0.000000000 12.772320000     0.000000000 -0.000000000  0.078294311
  length of vectors
    11.284980000 11.338940000 12.772320000     0.088613360  0.088191665  0.078294311

VASP's OUTCAR for PbO, relaxed in r2SCAN+D3(BJ)
  FREE ENERGIE OF THE ION-ELECTRON SYSTEM (eV)
  ---------------------------------------------------
  free  energy   TOTEN  =      -259.02558696 eV
  energy  without entropy=     -259.02558696  energy(sigma->0) =     -259.02558696
 Edisp (eV)   -0.91777
  in kB      -1.44744    -1.78840    -0.63471     0.00000     0.00000     0.00000
  external pressure =       -1.29 kB  Pullay stress =        0.00 kB
 VOLUME and BASIS-vectors are now :
 -----------------------------------------------------------------------------
  energy-cutoff  :      600.00
  volume of cell :      156.02
      direct lattice vectors                 reciprocal lattice vectors
     0.000000000  0.000000000 -4.717770014    -0.000000000 -0.000000000 -0.211964550
     0.000000000 -5.551240177  0.000000000    -0.000000000 -0.180139927 -0.000000000
    -5.957393097  0.000000000  0.000000000    -0.167858656 -0.000000000 -0.000000000
  length of vectors
     4.717770014  5.551240177  5.957393097     0.211964550  0.180139927  0.167858656

VASP's OUTCAR for PbO, relaxed in r2SCAN+D4
  FREE ENERGIE OF THE ION-ELECTRON SYSTEM (eV)
  ---------------------------------------------------
  free  energy   TOTEN  =      -258.89380190 eV
  energy  without entropy=     -258.89380190  energy(sigma->0) =     -258.89380190
  Edisp (eV):   -0.77813
  in kB      -2.16326    -1.83229     0.13974     0.00000     0.00000     0.00000
  external pressure =       -1.29 kB  Pullay stress =        0.00 kB
 VOLUME and BASIS-vectors are now :
 -----------------------------------------------------------------------------
  energy-cutoff  :      600.00
  volume of cell :      157.49
      direct lattice vectors                 reciprocal lattice vectors
     0.000000000  0.000000000 -4.720245032    -0.000000000 -0.000000000 -0.211853409
     0.000000000 -5.566629171  0.000000000    -0.000000000 -0.179641929 -0.000000000
    -5.993894251  0.000000000  0.000000000    -0.166836444 -0.000000000 -0.000000000
  length of vectors
     4.720245032  5.566629171  5.993894251     0.211853409  0.179641929  0.166836444

VASP's OUTCAR for PbO, relaxed in r2SCAN+rVV10
  FREE ENERGIE OF THE ION-ELECTRON SYSTEM (eV)
  ---------------------------------------------------
  free  energy   TOTEN  =      -255.41035431 eV
  energy  without entropy=     -255.41035431  energy(sigma->0) =     -255.41035431
  in kB      -1.58214    -1.00526     0.02226     0.00000     0.00000     0.00000
  external pressure =       -0.86 kB  Pullay stress =        0.00 kB
 VOLUME and BASIS-vectors are now :
 -----------------------------------------------------------------------------
  energy-cutoff  :      600.00
  volume of cell :      154.39
      direct lattice vectors                 reciprocal lattice vectors
     0.000000000  0.000000000  4.713667968     0.000000000  0.000000000  0.212149012
     5.521338718  0.000000000  0.000000000     0.181115496  0.000000000  0.000000000
     0.000000000  5.932188151  0.000000000     0.000000000  0.168571862  0.000000000
  length of vectors
     4.713667968  5.521338718  5.932188151     0.212149012  0.181115496  0.168571862
